# Inelastic neutron scattering: La2CeZn3Pb3Br21, polymorph S445

The nominal charges in La2CeZn3Pb3Br21 are La +3, Ce +3, Zn +2, Pb +2 and Br -1.

Inelastic neutron scattering of polymorph S445: peaks of a powder's coherent one-phonon spectrum at 20 K, from the learned potential's phonons, averaged over Q from 2 to 10 1/Å
A peak is a bin, 0.42 meV wide, that stands over three combined standard errors above the dip between it and any higher one. The search starts after the first bin that lies wholly above 0.1 THz, and at most the ten highest are listed.
| Energy (meV) | THz | S (fm² per meV and atom) | Standard error of S over ten batches of directions |
| --- | --- | --- | --- |
| 4.0 | 0.97 | 0.4773 | ±0.0050 |
| 6.2 | 1.49 | 0.4360 | ±0.0040 |
| 15.5 | 3.75 | 0.0993 | ±0.0009 |
| 18.0 | 4.36 | 0.0816 | ±0.0014 |
| 19.7 | 4.77 | 0.0725 | ±0.0010 |
| 20.6 | 4.98 | 0.0656 | ±0.0009 |
| 22.7 | 5.49 | 0.0553 | ±0.0008 |
| 25.7 | 6.21 | 0.0409 | ±0.0008 |
| 27.8 | 6.72 | 0.0272 | ±0.0006 |
| 31.2 | 7.54 | 0.0234 | ±0.0005 |

Limits and warnings
The bars cover the sampling alone. Incoherent scattering, absorption, scattering by several phonons and the modes' widths are left out, as is which Q and E an instrument can reach.
With the force constants interpolated between the supercell's own wave vectors, S445 has imaginary modes down to 0.10i THz, which are left out of any sum that meets them. At q = (0, 0, 1/5) in the conventional cell's reciprocal axes, interpolation gives 0.10i THz, and a supercell that holds that wave vector gives 0.17 THz. So that mode is an artefact of the interpolation.
In S445 47% of the rms force at 600 K isn't harmonic, so its values at that temperature and above are rough.
No separate long-range electric term is added to the phonons, so the splitting of longitudinal from transverse optical modes is missing at Γ and rough near it.
The potential has no spins, and magnetic scattering is left out.

Wall time and hardware
The phonons, the pair distributions and the neutron spectra together, in the learned potential, for S445 (60 atoms in the cell): 43 s on one H100 and 20 CPU cores, both shared with up to five other calculations.
